# More states and competing phases in DFT: Cs5NaSb2O8

DFT here is VASP in r²SCAN+rVV10.

S4, as DFT relaxed it:
P42/mcm; a 8.747, b 8.747, c 9.342, α 90.0, β 90.0, γ 90.0
Cs 4j 0.700 0.700 0.500
Cs 2b 0.000 0.000 0.750
Cs 4e 0.500 0.000 0.250
Na 2d 0.500 0.500 0.750
Sb 4i 0.758 0.758 0.000
O 8n 0.972 0.274 0.500
O 8o 0.670 0.330 0.665
Cs has 4 or 8 O at 2.88–3.36 Å; Na has 4 O at 2.25 Å; Sb has 4 O at 1.89 Å.

The relaxation of S4 on the coarser k-mesh, printed by the script:
step   energy/eV  volume/Å³  force/(eV/Å)  pressure/GPa  cycles
   1  -519.24932    713.154        0.3556         0.781      13
   2  -519.22793     727.51        0.3517         0.119      15
   3  -519.28724    714.787         0.037         0.066      14

VASP's OSZICAR for S4, on the final 3×3×3 k-mesh:
       N       E                     dE             d eps       ncg     rms          rms(c)
DAV:   1    -0.519251408777E+03   -0.51925E+03   -0.71577E+00  3416   0.207E+01    0.453E+00
DAV:   2    -0.519299069584E+03   -0.47661E-01   -0.87647E-01  3904   0.743E+00    0.336E+00
DAV:   3    -0.519294550498E+03    0.45191E-02   -0.16427E-01  3992   0.542E+00    0.125E+00
DAV:   4    -0.519293390378E+03    0.11601E-02   -0.34355E-02  3736   0.152E+00    0.128E+00
DAV:   5    -0.519292640142E+03    0.75024E-03   -0.42359E-03  4024   0.532E-01    0.110E+00
DAV:   6    -0.519292155412E+03    0.48473E-03   -0.28325E-03  3472   0.454E-01    0.237E-01
DAV:   7    -0.519292111834E+03    0.43577E-04   -0.24685E-03  3784   0.457E-01    0.183E-01
DAV:   8    -0.519292047802E+03    0.64033E-04   -0.46376E-04  3336   0.954E-02    0.730E-02
DAV:   9    -0.519292031344E+03    0.16458E-04   -0.43809E-05  2232   0.823E-02    0.438E-02
DAV:  10    -0.519292046918E+03   -0.15575E-04   -0.23945E-05  1920   0.482E-02    0.110E-02
DAV:  11    -0.519292053467E+03   -0.65485E-05   -0.62454E-06  1728   0.506E-02
   1 F= -.51929205E+03 E0= -.51929205E+03  d E =-.447902E-23

S5, as DFT relaxed it:
P-1; a 8.729, b 9.308, c 10.774, α 114.2, β 113.9, γ 90.0
Cs 2i 0.304 0.118 0.208
Cs 2i 0.729 0.995 0.484
Cs 2i 0.245 0.505 0.516
Cs 2i 0.497 0.750 0.000
Cs 2i 0.905 0.618 0.208
Na 2i 0.981 0.250 0.000
Sb 2i 0.616 0.371 0.744
Sb 2i 0.872 0.129 0.256
O 2i 0.077 0.068 0.850
O 2i 0.228 0.432 0.151
O 2i 0.359 0.898 0.782
O 2i 0.577 0.602 0.218
O 2i 0.724 0.220 0.807
O 2i 0.537 0.288 0.532
O 2i 0.916 0.281 0.193
O 2i 0.004 0.213 0.468
Cs has 6 to 8 O at 2.91–3.65 Å; Na has 4 O at 2.25–2.28 Å; Sb has 4 O at 1.89 Å.

The relaxation of S5 on the coarser k-mesh, printed by the script:
step   energy/eV  volume/Å³  force/(eV/Å)  pressure/GPa  cycles
   1  -519.19123    711.108        0.3623         0.716      15
   2  -519.17117    725.424        0.3627         0.118      18
   3  -519.22643     712.68         0.041         0.114      14
   4  -519.22722    713.959        0.0339         0.104      14
   5  -519.22281    718.256        0.0564        -0.355      29
   6    -519.227    715.182        0.0137        -0.076      14

VASP's OSZICAR for S5, on the final 3×3×3 k-mesh:
       N       E                     dE             d eps       ncg     rms          rms(c)
DAV:   1    -0.519194740871E+03   -0.51919E+03   -0.71780E+00  8032   0.215E+01    0.452E+00
DAV:   2    -0.519237967264E+03   -0.43226E-01   -0.86455E-01  9080   0.770E+00    0.338E+00
DAV:   3    -0.519235408129E+03    0.25591E-02   -0.18884E-01  9272   0.539E+00    0.133E+00
DAV:   4    -0.519233862070E+03    0.15461E-02   -0.37574E-02  8576   0.148E+00    0.138E+00
DAV:   5    -0.519232615491E+03    0.12466E-02   -0.50915E-03  9256   0.597E-01    0.122E+00
DAV:   6    -0.519231856387E+03    0.75910E-03   -0.17913E-03  8216   0.303E-01    0.589E-01
DAV:   7    -0.519231413712E+03    0.44267E-03   -0.67605E-03  8600   0.794E-01    0.215E-01
DAV:   8    -0.519231332345E+03    0.81368E-04   -0.13108E-03  8152   0.182E-01    0.952E-02
DAV:   9    -0.519231310357E+03    0.21987E-04   -0.89415E-05  5832   0.100E-01    0.529E-02
DAV:  10    -0.519231323297E+03   -0.12940E-04   -0.29807E-05  4432   0.539E-02    0.192E-02
DAV:  11    -0.519231330160E+03   -0.68630E-05   -0.10800E-05  3992   0.660E-02
   1 F= -.51923133E+03 E0= -.51923133E+03  d E =-.937962E-24

S9, as DFT relaxed it:
Cc; a 12.637, b 12.962, c 17.519, α 90.0, β 90.7, γ 90.0
Cs 4a 0.711 0.240 0.349
Cs 4a 0.266 0.263 0.350
Cs 4a 0.970 0.992 0.148
Cs 4a 0.526 0.007 0.147
Cs 4a 0.247 0.001 0.002
Cs 4a 0.491 0.751 0.004
Cs 4a 0.486 0.748 0.258
Cs 4a 0.246 0.003 0.241
Cs 4a 0.490 0.250 0.992
Cs 4a 0.747 0.999 0.997
Na 4a 0.487 0.250 0.237
Na 4a 0.749 0.002 0.258
Sb 4a 0.741 0.254 0.120
Sb 4a 0.747 0.747 0.119
Sb 4a 0.995 0.002 0.378
Sb 4a 0.492 0.998 0.376
O 4a 0.509 0.015 0.483
O 4a 0.745 0.765 0.012
O 4a 0.732 0.233 0.013
O 4a 0.490 0.483 0.485
O 4a 0.379 0.904 0.363
O 4a 0.109 0.093 0.360
O 4a 0.352 0.850 0.136
O 4a 0.630 0.663 0.143
O 4a 0.510 0.375 0.327
O 4a 0.373 0.179 0.149
O 4a 0.463 0.125 0.328
O 4a 0.768 0.130 0.172
O 4a 0.743 0.876 0.169
O 4a 0.868 0.066 0.344
O 4a 0.613 0.311 0.156
O 4a 0.616 0.942 0.333
Cs has 4 to 9 O at 2.89–3.78 Å; Na has 4 O at 2.25–2.30 Å; Sb has 4 O at 1.89 Å.

The relaxation of S9 on the coarser k-mesh, printed by the script:
step    energy/eV  volume/Å³  force/(eV/Å)  pressure/GPa  cycles
   1  -1038.28201   1429.654        0.3689         0.765      12
   2  -1038.24539   1458.437        0.3651         0.091      15
   3  -1038.35131   1434.723        0.0362         0.044      12

VASP's OSZICAR for S9, on the final 3×3×2 k-mesh:
       N       E                     dE             d eps       ncg     rms          rms(c)
DAV:   1    -0.103881073868E+04   -0.10388E+04   -0.16282E+01  9036   0.234E+01    0.775E+00
DAV:   2    -0.103838204600E+04    0.42869E+00   -0.21985E+00 10176   0.172E+01    0.483E+00
DAV:   3    -0.103838039033E+04    0.16557E-02   -0.91233E-01 10548   0.529E+00    0.238E+00
DAV:   4    -0.103836039148E+04    0.19999E-01   -0.13407E-01  9804   0.297E+00    0.187E+00
DAV:   5    -0.103836798713E+04   -0.75956E-02   -0.17341E-02 10020   0.120E+00    0.945E-01
DAV:   6    -0.103836117720E+04    0.68099E-02   -0.33877E-02  9744   0.162E+00    0.248E-01
DAV:   7    -0.103836172988E+04   -0.55269E-03   -0.56937E-03  9672   0.202E-01    0.184E-01
DAV:   8    -0.103836194458E+04   -0.21470E-03   -0.78670E-04  7356   0.181E-01    0.225E-01
DAV:   9    -0.103836147393E+04    0.47065E-03   -0.13282E-03  7524   0.316E-01    0.626E-02
DAV:  10    -0.103836149592E+04   -0.21995E-04   -0.37652E-04  7644   0.753E-02    0.287E-02
DAV:  11    -0.103836149493E+04    0.99657E-06   -0.24772E-05  4608   0.585E-02
   1 F= -.10383615E+04 E0= -.10383615E+04  d E =-.193750E-15

S10, as DFT relaxed it:
P1; a 8.978, b 10.640, c 17.176, α 81.1, β 76.6, γ 66.6
Cs 0.632 0.162 0.530
Cs 0.754 0.270 0.728
Cs 0.765 0.489 0.510
Cs 0.995 0.631 0.886
Cs 0.269 0.251 0.747
Cs 0.235 0.511 0.491
Cs 0.148 0.926 0.758
Cs 0.368 0.838 0.470
Cs 0.899 0.598 0.683
Cs 0.606 0.654 0.058
Cs 0.730 0.749 0.253
Cs 0.005 0.369 0.114
Cs 0.742 0.004 0.010
Cs 0.246 0.730 0.272
Cs 0.492 0.355 0.149
Cs 0.257 0.995 0.990
Cs 0.509 0.644 0.851
Cs 0.102 0.402 0.317
Cs 0.394 0.346 0.942
Cs 0.853 0.074 0.243
Na 0.963 0.886 0.616
Na 0.541 0.868 0.637
Na 0.459 0.132 0.363
Na 0.037 0.114 0.385
Sb 0.858 0.833 0.442
Sb 0.378 0.575 0.667
Sb 0.142 0.167 0.558
Sb 0.634 0.944 0.816
Sb 0.903 0.300 0.914
Sb 0.366 0.056 0.185
Sb 0.096 0.700 0.086
Sb 0.622 0.425 0.333
O 0.477 0.927 0.766
O 0.527 0.590 0.386
O 0.844 0.880 0.749
O 0.639 0.834 0.913
O 0.329 0.050 0.601
O 0.059 0.341 0.599
O 0.973 0.096 0.587
O 0.203 0.175 0.445
O 0.473 0.410 0.614
O 0.798 0.825 0.555
O 0.540 0.652 0.654
O 0.671 0.949 0.399
O 0.200 0.699 0.620
O 0.970 0.124 0.877
O 0.313 0.532 0.777
O 0.027 0.904 0.412
O 0.460 0.347 0.346
O 0.562 0.128 0.838
O 0.687 0.468 0.223
O 0.801 0.301 0.380
O 0.154 0.566 0.172
O 0.030 0.876 0.123
O 0.912 0.686 0.058
O 0.274 0.666 0.998
O 0.437 0.871 0.162
O 0.087 0.314 0.942
O 0.361 0.165 0.087
O 0.724 0.335 0.001
O 0.156 0.120 0.252
O 0.941 0.659 0.401
O 0.524 0.073 0.234
O 0.848 0.433 0.828
Cs has 5 to 9 O at 2.84–3.64 Å; Na has 4 O at 2.24–2.32 Å; Sb has 4 O at 1.88–1.89 Å.

The relaxation of S10 on the coarser k-mesh, printed by the script:
step    energy/eV  volume/Å³  force/(eV/Å)  pressure/GPa  cycles
   1  -1038.19821   1457.315        0.3853         0.745      10
   2  -1038.16106   1486.653        0.3819         0.103      16
   3  -1038.26338   1461.877        0.0297          0.03      15

VASP's OSZICAR for S10, on the final 3×3×2 k-mesh:
       N       E                     dE             d eps       ncg     rms          rms(c)
DAV:   1    -0.103829842241E+04   -0.10383E+04   -0.15254E+01 12520   0.260E+01    0.658E+00
DAV:   2    -0.103827912817E+04    0.19294E-01   -0.99562E-01 12688   0.697E+00    0.404E+00
DAV:   3    -0.103826571537E+04    0.13413E-01   -0.18056E-01 12792   0.528E+00    0.169E+00
DAV:   4    -0.103826855884E+04   -0.28435E-02   -0.35074E-02 13104   0.115E+00    0.117E+00
DAV:   5    -0.103826810406E+04    0.45478E-03   -0.55682E-03 12480   0.796E-01    0.710E-01
DAV:   6    -0.103826797439E+04    0.12967E-03   -0.18428E-03 10512   0.627E-01    0.215E-01
DAV:   7    -0.103826803044E+04   -0.56042E-04   -0.79565E-04 11024   0.145E-01    0.116E-01
DAV:   8    -0.103826800802E+04    0.22420E-04   -0.33505E-05  5648   0.102E-01    0.831E-02
DAV:   9    -0.103826799626E+04    0.11755E-04   -0.78411E-05  6840   0.781E-02
   1 F= -.10382680E+04 E0= -.10382680E+04  d E =-.717377E-19

S11, as DFT relaxed it:
P1; a 8.659, b 8.977, c 18.817, α 90.2, β 90.1, γ 90.2
Cs 0.016 0.006 0.984
Cs 0.980 0.502 0.754
Cs 0.520 0.516 0.502
Cs 0.039 0.524 0.997
Cs 0.002 0.021 0.766
Cs 0.307 0.740 0.858
Cs 0.711 0.287 0.893
Cs 0.299 0.237 0.639
Cs 0.683 0.773 0.660
Cs 0.015 0.006 0.508
Cs 0.004 0.517 0.212
Cs 0.502 0.013 0.266
Cs 0.015 0.511 0.538
Cs 0.004 0.022 0.242
Cs 0.499 0.510 0.248
Cs 0.517 0.014 0.484
Cs 0.209 0.727 0.378
Cs 0.810 0.300 0.372
Cs 0.336 0.254 0.091
Cs 0.720 0.790 0.111
Na 0.509 0.050 0.762
Na 0.503 0.477 0.741
Na 0.511 0.977 0.989
Na 0.515 0.550 0.009
Sb 0.732 0.768 0.871
Sb 0.287 0.259 0.879
Sb 0.755 0.253 0.622
Sb 0.242 0.765 0.649
Sb 0.751 0.767 0.363
Sb 0.268 0.260 0.387
Sb 0.776 0.262 0.101
Sb 0.263 0.774 0.128
O 0.024 0.778 0.648
O 0.963 0.238 0.652
O 0.399 0.274 0.793
O 0.620 0.753 0.957
O 0.633 0.094 0.656
O 0.071 0.284 0.869
O 0.694 0.960 0.835
O 0.317 0.790 0.556
O 0.296 0.574 0.684
O 0.757 0.252 0.522
O 0.362 0.405 0.942
O 0.656 0.621 0.808
O 0.320 0.907 0.715
O 0.676 0.438 0.653
O 0.325 0.066 0.915
O 0.947 0.742 0.882
O 0.056 0.789 0.098
O 0.995 0.250 0.102
O 0.480 0.289 0.368
O 0.539 0.738 0.383
O 0.700 0.119 0.035
O 0.151 0.385 0.327
O 0.801 0.969 0.380
O 0.342 0.588 0.098
O 0.262 0.775 0.228
O 0.721 0.453 0.066
O 0.238 0.297 0.485
O 0.780 0.732 0.265
O 0.386 0.933 0.094
O 0.701 0.236 0.194
O 0.218 0.057 0.370
O 0.868 0.640 0.422
Cs has 4 to 8 O at 2.79–3.58 Å; Na has 4 O at 2.23–2.30 Å; Sb has 4 O at 1.88–1.90 Å.

The relaxation of S11 on the coarser k-mesh, printed by the script:
step    energy/eV  volume/Å³  force/(eV/Å)  pressure/GPa  cycles
   1  -1038.17808   1455.921        0.3853         0.759      11
   2  -1038.14253   1485.233        0.3811         0.051      13
   3  -1038.24539   1460.032        0.0294         0.076      12
   4  -1038.24483   1462.693        0.0324        -0.033      19

VASP's OSZICAR for S11, on the final 3×3×2 k-mesh:
       N       E                     dE             d eps       ncg     rms          rms(c)
DAV:   1    -0.103825992905E+04   -0.10383E+04   -0.13746E+01 12568   0.259E+01    0.627E+00
DAV:   2    -0.103826347787E+04   -0.35488E-02   -0.91592E-01 12800   0.766E+00    0.402E+00
DAV:   3    -0.103825022786E+04    0.13250E-01   -0.16968E-01 13000   0.478E+00    0.185E+00
DAV:   4    -0.103825261790E+04   -0.23900E-02   -0.36278E-02 13096   0.107E+00    0.120E+00
DAV:   5    -0.103825152748E+04    0.10904E-02   -0.64858E-03 12320   0.976E-01    0.720E-01
DAV:   6    -0.103825154351E+04   -0.16029E-04   -0.19388E-03 11920   0.413E-01    0.178E-01
DAV:   7    -0.103825158261E+04   -0.39094E-04   -0.36437E-04  9248   0.145E-01    0.725E-02
DAV:   8    -0.103825156922E+04    0.13384E-04   -0.28634E-05  5552   0.672E-02
   1 F= -.10382516E+04 E0= -.10382516E+04  d E =-.357797E-18

S12, as DFT relaxed it:
P1; a 8.729, b 8.973, c 14.554, α 90.1, β 107.2, γ 90.4
Cs 0.009 0.999 0.007
Cs 0.139 0.501 0.323
Cs 0.007 0.486 0.040
Cs 0.854 0.002 0.664
Cs 0.169 0.995 0.353
Cs 0.379 0.775 0.178
Cs 0.723 0.720 0.821
Cs 0.952 0.711 0.498
Cs 0.502 0.497 0.004
Cs 0.348 0.018 0.668
Cs 0.502 0.995 0.973
Cs 0.333 0.504 0.654
Cs 0.781 0.229 0.196
Cs 0.144 0.288 0.837
Cs 0.535 0.277 0.470
Na 0.848 0.492 0.672
Na 0.670 0.967 0.354
Na 0.653 0.526 0.311
Sb 0.984 0.255 0.494
Sb 0.831 0.756 0.161
Sb 0.186 0.757 0.826
Sb 0.509 0.757 0.495
Sb 0.332 0.243 0.186
Sb 0.678 0.250 0.849
O 0.749 0.759 0.026
O 0.035 0.676 0.715
O 0.291 0.712 0.479
O 0.056 0.776 0.191
O 0.393 0.733 0.813
O 0.576 0.726 0.384
O 0.150 0.964 0.831
O 0.853 0.393 0.408
O 0.739 0.905 0.218
O 0.177 0.670 0.943
O 0.976 0.303 0.619
O 0.783 0.565 0.201
O 0.119 0.227 0.191
O 0.457 0.291 0.809
O 0.905 0.059 0.461
O 0.329 0.210 0.057
O 0.798 0.390 0.801
O 0.199 0.268 0.491
O 0.750 0.256 0.985
O 0.535 0.963 0.521
O 0.409 0.439 0.223
O 0.701 0.052 0.811
O 0.638 0.637 0.595
O 0.459 0.107 0.274
Cs has 4 to 8 O at 2.85–3.55 Å; Na has 4 O at 2.25–2.39 Å; Sb has 4 O at 1.88–1.90 Å.

The relaxation of S12 on the coarser k-mesh, printed by the script:
step   energy/eV  volume/Å³  force/(eV/Å)  pressure/GPa  cycles
   1  -778.61167   1084.927        0.3762         0.765      12
   2   -778.5853   1106.769        0.3652         0.107      16
   3  -778.66324    1087.55        0.0358         0.082      14
   4  -778.66244   1089.393        0.0497         -0.06      19
   5  -778.66612   1088.845        0.0189         0.007      16

VASP's OSZICAR for S12, on the final 3×3×2 k-mesh:
       N       E                     dE             d eps       ncg     rms          rms(c)
DAV:   1    -0.778679367082E+03   -0.77868E+03   -0.11465E+01  9232   0.239E+01    0.584E+00
DAV:   2    -0.778685691581E+03   -0.63245E-02   -0.98396E-01  9648   0.817E+00    0.396E+00
DAV:   3    -0.778677656911E+03    0.80347E-02   -0.21842E-01  9920   0.486E+00    0.170E+00
DAV:   4    -0.778676587557E+03    0.10694E-02   -0.35005E-02  9744   0.133E+00    0.152E+00
DAV:   5    -0.778676289686E+03    0.29787E-03   -0.12704E-02  9880   0.534E-01    0.738E-01
DAV:   6    -0.778676256638E+03    0.33047E-04   -0.26375E-03  9256   0.652E-01    0.305E-01
DAV:   7    -0.778676276705E+03   -0.20067E-04   -0.64179E-04  9080   0.206E-01    0.190E-01
DAV:   8    -0.778676290893E+03   -0.14187E-04   -0.41891E-04  6832   0.105E-01    0.117E-01
DAV:   9    -0.778676303707E+03   -0.12814E-04   -0.43499E-05  4352   0.569E-02
   1 F= -.77867630E+03 E0= -.77867630E+03  d E =-.401442E-25

S13, as DFT relaxed it:
P1; a 8.777, b 8.995, c 18.273, α 89.9, β 88.8, γ 89.2
Cs 0.293 0.477 0.633
Cs 0.703 0.506 0.868
Cs 0.705 0.032 0.642
Cs 0.305 0.968 0.846
Cs 0.998 0.243 0.990
Cs 0.509 0.752 0.007
Cs 0.004 0.737 0.738
Cs 0.011 0.247 0.757
Cs 0.004 0.756 0.003
Cs 0.482 0.233 0.983
Cs 0.517 0.729 0.259
Cs 0.302 0.477 0.131
Cs 0.697 0.443 0.385
Cs 0.713 0.037 0.133
Cs 0.292 0.036 0.369
Cs 0.995 0.238 0.508
Cs 0.496 0.750 0.502
Cs 0.005 0.751 0.254
Cs 0.001 0.264 0.253
Cs 0.995 0.761 0.498
Na 0.494 0.271 0.762
Na 0.519 0.715 0.734
Na 0.502 0.255 0.246
Na 0.485 0.233 0.511
Sb 0.260 0.003 0.625
Sb 0.760 0.989 0.867
Sb 0.741 0.508 0.628
Sb 0.238 0.500 0.874
Sb 0.241 0.996 0.117
Sb 0.750 0.994 0.381
Sb 0.772 0.510 0.125
Sb 0.238 0.498 0.384
O 0.023 0.511 0.868
O 0.950 0.458 0.634
O 0.974 0.973 0.853
O 0.046 0.007 0.637
O 0.303 0.306 0.846
O 0.622 0.465 0.713
O 0.724 0.994 0.969
O 0.354 0.154 0.679
O 0.727 0.717 0.620
O 0.327 0.641 0.811
O 0.338 0.816 0.654
O 0.688 0.168 0.825
O 0.656 0.410 0.548
O 0.287 0.525 0.973
O 0.307 0.039 0.525
O 0.662 0.828 0.822
O 0.025 0.472 0.387
O 0.984 0.472 0.125
O 0.961 0.031 0.372
O 0.034 0.027 0.143
O 0.326 0.402 0.301
O 0.679 0.417 0.207
O 0.641 0.074 0.302
O 0.366 0.143 0.158
O 0.740 0.718 0.133
O 0.271 0.705 0.379
O 0.298 0.804 0.149
O 0.732 0.784 0.382
O 0.695 0.444 0.035
O 0.325 0.417 0.469
O 0.259 0.000 0.014
O 0.675 0.075 0.470
Cs has 4 to 9 O at 2.80–3.79 Å; Na has 4 or 5 O at 2.25–2.74 Å; Sb has 4 O at 1.88–1.89 Å.

The relaxation of S13 on the coarser k-mesh, printed by the script:
step    energy/eV  volume/Å³  force/(eV/Å)  pressure/GPa  cycles
   1  -1038.14753   1438.752        0.3738         0.768      10
   2  -1038.10968   1467.719        0.3665         0.137      14
   3  -1038.21725   1442.166        0.0369         0.066      14

VASP's OSZICAR for S13, on the final 3×3×2 k-mesh:
       N       E                     dE             d eps       ncg     rms          rms(c)
DAV:   1    -0.103857873536E+04   -0.10386E+04   -0.23880E+01 11672   0.262E+01    0.906E+00
DAV:   2    -0.103826652204E+04    0.31221E+00   -0.32390E+00 12784   0.113E+01    0.527E+00
DAV:   3    -0.103825994487E+04    0.65772E-02   -0.10549E+00 12720   0.560E+00    0.237E+00
DAV:   4    -0.103822530097E+04    0.34644E-01   -0.16478E-01 12800   0.250E+00    0.128E+00
DAV:   5    -0.103822664997E+04   -0.13490E-02   -0.40992E-02 13104   0.113E+00    0.406E-01
DAV:   6    -0.103822624921E+04    0.40076E-03   -0.48869E-03 12088   0.671E-01    0.346E-01
DAV:   7    -0.103822636677E+04   -0.11756E-03   -0.11588E-03  9312   0.201E-01    0.219E-01
DAV:   8    -0.103822615453E+04    0.21225E-03   -0.23888E-03 10224   0.601E-01    0.835E-02
DAV:   9    -0.103822612375E+04    0.30780E-04   -0.51725E-04 10456   0.956E-02    0.756E-02
DAV:  10    -0.103822609666E+04    0.27086E-04   -0.27644E-05  5720   0.649E-02    0.494E-02
DAV:  11    -0.103822607568E+04    0.20983E-04   -0.89828E-05  7232   0.489E-02    0.189E-02
DAV:  12    -0.103822606760E+04    0.80732E-05   -0.95665E-06  5520   0.473E-02
   1 F= -.10382261E+04 E0= -.10382261E+04  d E =-.175609E-25
